# Self-consistent phonons for S1: LiGaPdI4

Its self-consistent runs, the preliminary ones and those for corrections included. Energies and band edges depend on the cutoff and k-points, and different programs and functionals share no zero. A gap that is reported also takes in k-points off these meshes
| Program | Functional | Cutoff (eV) | Cell | Å³/atom | k-points | Energy (eV) | Band edges on its mesh (eV) | Pressure (GPa) | Largest force (eV/Å) |
| --- | --- | --- | --- | --- | --- | --- | --- | --- | --- |
| Our DFT code | r2scan+rvv10 | 500 | Li4Pd4Ga4I16 | 30.768 | 6 | −164347.24447 | 6.2511 7.0514 | −0.312 | 0.0392 |
| Our DFT code | r2scan+rvv10 | 500 | Li4Pd4Ga4I16 | 30.325 | 9 | −164347.26432 | 6.4394 7.2242 | −0.001 | 0.0010 |
| Our DFT code | r2scan+rvv10 | 500 | Li4Pd4Ga4I16 | 30.325 | 15 | −164347.26448 | 6.4394 7.2242 | −0.001 | 0.0010 |
| Our DFT code | r2scan+rvv10 | 500 | Li4Pd4Ga4I16 | 30.325 | 12 | −164347.26441 | 6.4394 7.2242 | −0.001 | 0.0011 |
| Our DFT code | r2scan+rvv10 | 500 | Li4Pd4Ga4I16 | 30.325 | 16 | −164347.26451 | 6.3893 7.2877 | −0.001 | 0.0013 |
| Our DFT code | r2scan+rvv10 | 500 | Li4Pd4Ga4I16 | 31.302 | 16 | −164345.49817 | 5.8988 6.7491 | 0.021 | 2.4971 |
| Our DFT code | r2scan+rvv10 | 500 | Li4Pd4Ga4I16 | 31.302 | 16 | −164345.99975 | 6.0068 6.7776 | −0.314 | 1.3136 |
| Our DFT code | r2scan+rvv10 | 500 | Li4Pd4Ga4I16 | 31.302 | 16 | −164346.09863 | 5.9568 6.6776 | 0.357 | 1.4257 |
| Our DFT code | r2scan+rvv10 | 500 | Li4Pd4Ga4I16 | 31.302 | 16 | −164345.93924 | 6.0298 6.9049 | 0.402 | 1.2644 |
| Our DFT code | r2scan+rvv10 | 500 | Li4Pd4Ga4I16 | 31.302 | 16 | −164346.00807 | 6.0010 6.7736 | −0.600 | 1.2436 |
| Our DFT code | r2scan+rvv10 | 500 | Li4Pd4Ga4I16 | 31.302 | 16 | −164346.23117 | 6.0649 6.9068 | 0.604 | 1.4199 |
| Our DFT code | r2scan+rvv10 | 500 | Li4Pd4Ga4I16 | 31.302 | 16 | −164345.97157 | 5.9264 6.8417 | 0.187 | 1.3513 |
| Our DFT code | r2scan+rvv10 | 500 | Li4Pd4Ga4I16 | 31.302 | 16 | −164346.19689 | 6.0311 6.8781 | −0.230 | 1.1831 |
| Our DFT code | r2scan+rvv10 | 500 | Li4Pd4Ga4I16 | 31.302 | 16 | −164345.92358 | 5.9703 6.8483 | −0.118 | 1.3865 |
| Our DFT code | r2scan+rvv10 | 500 | Li4Pd4Ga4I16 | 31.302 | 16 | −164345.82429 | 6.0513 6.7741 | −0.237 | 1.0180 |
| Our DFT code | r2scan+rvv10 | 500 | Li4Pd4Ga4I16 | 31.302 | 16 | −164346.03002 | 5.9426 6.7953 | −0.471 | 1.0670 |
| Our DFT code | r2scan+rvv10 | 500 | Li4Pd4Ga4I16 | 31.302 | 16 | −164345.83244 | 6.0441 6.7212 | 0.011 | 1.6055 |
| Our DFT code | r2scan+rvv10 | 500 | Li4Pd4Ga4I16 | 31.302 | 16 | −164346.24699 | 5.9005 6.6452 | −1.126 | 0.8898 |
| Our DFT code | r2scan+rvv10 | 500 | Li4Pd4Ga4I16 | 31.302 | 16 | −164345.96961 | 5.9867 6.8016 | 0.030 | 1.1666 |
